# HSE06 under pressure for S15: SrLi2ThO4

Its self-consistent runs, the preliminary ones and those for corrections included. Energies and band edges depend on the cutoff and k-points, and different programs and functionals share no zero. A gap that is reported also takes in k-points off these meshes
| Program | Functional | Cutoff (eV) | Cell | Å³/atom | k-points | Energy (eV) | Band edges on its mesh (eV) | Pressure (GPa) | Largest force (eV/Å) |
| --- | --- | --- | --- | --- | --- | --- | --- | --- | --- |
| Our DFT code | r2scan+rvv10 | 500 | Li8Sr4Th4O16 | 12.766 | 62 | −77967.27362 | 8.2006 12.6155 | −0.171 | 0.0021 |
| Our DFT code | r2scan+rvv10 | 500 | Li8Sr4Th4O16 | 12.894 | 62 | −77967.24982 | 8.0692 12.4987 | −1.033 | 0.0008 |
| Our DFT code | r2scan+rvv10 | 500 | Li8Sr4Th4O16 | 12.894 | 62 | −77967.24261 | 8.0862 12.4843 | −1.246 | 0.0018 |
| Our DFT code | r2scan+rvv10 | 500 | Li8Sr4Th4O16 | 12.894 | 62 | −77967.24009 | 8.0996 12.4971 | −1.327 | 0.0012 |
| Our DFT code | r2scan+rvv10 | 500 | Li8Sr4Th4O16 | 12.766 | 62 | −77967.25986 | 8.2128 12.6284 | −0.251 | 0.0020 |
| Our DFT code | r2scan+rvv10 | 500 | Li8Sr4Th4O16 | 12.766 | 62 | −77967.26120 | 8.2076 12.6214 | −0.070 | 0.0006 |
| Our DFT code | r2scan+rvv10 | 500 | Li8Sr4Th4O16 | 12.766 | 62 | −77967.25981 | 8.2098 12.5990 | −0.094 | 0.0019 |
| Our DFT code | r2scan+rvv10 | 500 | Li8Sr4Th4O16 | 12.513 | 62 | −77967.23106 | 8.4480 12.8663 | 1.909 | 0.0007 |
| Our DFT code | r2scan+rvv10 | 500 | Li8Sr4Th4O16 | 13.024 | 62 | −77967.21468 | 7.9613 12.3698 | −2.074 | 0.0014 |
| Our DFT code | hse06 | 500 | Li8Sr4Th4O16 | 12.766 | 10 | −77895.18829 | 7.4853 12.8694 |  |  |
| Our DFT code | r2scan+rvv10 | 500 | Li8Sr4Th4O16 | 12.513 | 18 | −77967.23101 | 8.4481 12.8663 |  |  |
| Our DFT code | r2scan+rvv10 | 500 | Li8Sr4Th4O16 | 12.766 | 18 | −77967.27357 | 8.2006 12.6155 |  |  |
| Our DFT code | r2scan+rvv10 | 500 | Li8Sr4Th4O16 | 13.024 | 14 | −77967.21462 | 7.9613 12.3698 |  |  |
| Our DFT code | hse06 | 500 | Li8Sr4Th4O16 | 12.513 | 10 | −77895.11319 | 7.7244 13.1176 |  |  |
| Our DFT code | hse06 | 500 | Li8Sr4Th4O16 | 12.766 | 10 | −77895.19499 | 7.4811 12.8726 |  |  |
| Our DFT code | hse06 | 500 | Li8Sr4Th4O16 | 13.024 | 10 | −77895.17603 | 7.2462 12.6327 |  |  |
